# Phonons of F2-1 in DFT: K3AgSe2O6

Calculated with VASP (r²SCAN+rVV10) and phonopy.

## The displacements

| Run | Atom | Displacement (Å) | Energy above the undisplaced cell (meV) | Restoring force over displacement (eV/Å²) | Electronic steps |
| --- | --- | --- | --- | --- | --- |
| 1 | O 1 | 0.0118 −0.0162 −0.0000 | 1.15 | 5.535 | 13 |
| 2 | O 1 | 0.0135 0.0148 0.0000 | 4.04 | 20.992 | 13 |
| 3 | O 1 | 0.0029 0.0002 0.0198 | 2.37 | 11.224 | 13 |
| 4 | O 3 | 0.0118 −0.0162 −0.0000 | 3.04 | 15.265 | 13 |
| 5 | O 3 | 0.0135 0.0148 0.0000 | 2.82 | 13.840 | 13 |
| 6 | O 3 | 0.0029 0.0002 0.0198 | 1.87 | 8.861 | 13 |
| 7 | O 5 | 0.0118 −0.0162 −0.0000 | 1.21 | 4.851 | 14 |
| 8 | O 5 | 0.0135 0.0148 0.0000 | 1.31 | 6.639 | 14 |
| 9 | O 5 | 0.0029 0.0002 0.0198 | 6.68 | 34.338 | 13 |
| 10 | O 7 | 0.0118 −0.0162 −0.0000 | 5.68 | 28.453 | 13 |
| 11 | O 7 | 0.0135 0.0148 0.0000 | 1.38 | 6.910 | 13 |
| 12 | O 7 | 0.0029 0.0002 0.0198 | 1.10 | 5.625 | 13 |
| 13 | O 9 | 0.0118 −0.0162 −0.0000 | 0.87 | 4.286 | 13 |
| 14 | O 9 | 0.0135 0.0148 0.0000 | 4.32 | 21.910 | 13 |
| 15 | O 9 | 0.0029 0.0002 0.0198 | 1.53 | 7.660 | 13 |
| 16 | O 11 | 0.0118 −0.0162 −0.0000 | 0.67 | 3.206 | 13 |
| 17 | O 11 | 0.0135 0.0148 0.0000 | 1.72 | 8.517 | 13 |
| 18 | O 11 | 0.0029 0.0002 0.0198 | 6.08 | 30.783 | 13 |
| 19 | O 13 | 0.0118 −0.0162 −0.0000 | 0.64 | 3.347 | 13 |
| 20 | O 13 | 0.0135 0.0148 0.0000 | 1.66 | 8.526 | 13 |
| 21 | O 13 | 0.0029 0.0002 0.0198 | 5.54 | 27.761 | 13 |
| 22 | O 15 | 0.0118 −0.0162 −0.0000 | 5.04 | 25.455 | 13 |
| 23 | O 15 | 0.0135 0.0148 0.0000 | 1.39 | 6.722 | 13 |
| 24 | O 15 | 0.0029 0.0002 0.0198 | 1.14 | 5.577 | 13 |
| 25 | O 17 | 0.0118 −0.0162 −0.0000 | 0.87 | 4.316 | 13 |
| 26 | O 17 | 0.0135 0.0148 0.0000 | 4.91 | 24.011 | 13 |
| 27 | O 17 | 0.0029 0.0002 0.0198 | 1.47 | 7.367 | 13 |
| 28 | O 19 | 0.0118 −0.0162 −0.0000 | 0.70 | 4.753 | 13 |
| 29 | O 19 | 0.0135 0.0148 0.0000 | 1.43 | 6.853 | 13 |
| 30 | O 19 | 0.0029 0.0002 0.0198 | 6.41 | 30.972 | 13 |
| 31 | O 21 | 0.0118 −0.0162 −0.0000 | 0.97 | 5.302 | 13 |
| 32 | O 21 | 0.0135 0.0148 0.0000 | 3.90 | 19.231 | 13 |
| 33 | O 21 | 0.0029 0.0002 0.0198 | 2.03 | 10.966 | 13 |
| 34 | O 23 | 0.0118 −0.0162 −0.0000 | 3.23 | 16.090 | 13 |
| 35 | O 23 | 0.0135 0.0148 0.0000 | 2.63 | 13.580 | 13 |
| 36 | O 23 | 0.0029 0.0002 0.0198 | 1.68 | 8.882 | 13 |
| 37 | O 25 | 0.0118 −0.0162 −0.0000 | 0.91 | 4.415 | 13 |
| 38 | O 25 | 0.0135 0.0148 0.0000 | 4.88 | 23.711 | 13 |
| 39 | O 25 | 0.0029 0.0002 0.0198 | 1.63 | 8.449 | 13 |
| 40 | O 27 | 0.0118 −0.0162 −0.0000 | 3.62 | 18.614 | 13 |
| 41 | O 27 | 0.0135 0.0148 0.0000 | 1.39 | 6.919 | 13 |
| 42 | O 27 | 0.0029 0.0002 0.0198 | 2.96 | 14.571 | 13 |
| 43 | O 29 | 0.0118 −0.0162 −0.0000 | 1.88 | 9.093 | 13 |
| 44 | O 29 | 0.0135 0.0148 0.0000 | 1.53 | 7.758 | 13 |
| 45 | O 29 | 0.0029 0.0002 0.0198 | 4.90 | 24.338 | 13 |
| 46 | O 31 | 0.0118 −0.0162 −0.0000 | 1.74 | 9.149 | 14 |
| 47 | O 31 | 0.0135 0.0148 0.0000 | 1.60 | 7.859 | 13 |
| 48 | O 31 | 0.0029 0.0002 0.0198 | 4.50 | 22.540 | 13 |
| 49 | O 33 | 0.0118 −0.0162 −0.0000 | 0.91 | 4.553 | 13 |
| 50 | O 33 | 0.0135 0.0148 0.0000 | 4.32 | 21.978 | 13 |
| 51 | O 33 | 0.0029 0.0002 0.0198 | 1.71 | 8.438 | 13 |
| 52 | O 35 | 0.0118 −0.0162 −0.0000 | 4.04 | 19.665 | 13 |
| 53 | O 35 | 0.0135 0.0148 0.0000 | 1.29 | 6.737 | 13 |
| 54 | O 35 | 0.0029 0.0002 0.0198 | 2.95 | 15.138 | 13 |
| 55 | K 37 | 0.0118 −0.0162 −0.0000 | 0.58 | 2.905 | 14 |
| 56 | K 37 | 0.0135 0.0148 0.0000 | 0.70 | 3.570 | 13 |
| 57 | K 37 | 0.0029 0.0002 0.0198 | 0.70 | 3.499 | 13 |
| 58 | K 39 | 0.0118 −0.0162 −0.0000 | 0.34 | 1.585 | 13 |
| 59 | K 39 | 0.0135 0.0148 0.0000 | 0.57 | 2.907 | 14 |
| 60 | K 39 | 0.0029 0.0002 0.0198 | 0.44 | 2.436 | 13 |
| 61 | K 41 | 0.0118 −0.0162 −0.0000 | 0.47 | 2.503 | 13 |
| 62 | K 41 | 0.0135 0.0148 0.0000 | 0.84 | 4.305 | 13 |
| 63 | K 41 | 0.0029 0.0002 0.0198 | 0.66 | 3.424 | 13 |
| 64 | K 43 | 0.0118 −0.0162 −0.0000 | 0.75 | 3.771 | 13 |
| 65 | K 43 | 0.0135 0.0148 0.0000 | 0.53 | 2.579 | 13 |
| 66 | K 43 | 0.0029 0.0002 0.0198 | 0.66 | 3.291 | 13 |
| 67 | K 45 | 0.0118 −0.0162 −0.0000 | 0.29 | 1.584 | 13 |
| 68 | K 45 | 0.0135 0.0148 0.0000 | 0.60 | 2.920 | 13 |
| 69 | K 45 | 0.0029 0.0002 0.0198 | 0.53 | 2.513 | 13 |
| 70 | K 47 | 0.0118 −0.0162 −0.0000 | 0.56 | 2.848 | 13 |
| 71 | K 47 | 0.0135 0.0148 0.0000 | 0.74 | 3.633 | 13 |
| 72 | K 47 | 0.0029 0.0002 0.0198 | 0.73 | 3.561 | 13 |
| 73 | K 49 | 0.0118 −0.0162 −0.0000 | 0.54 | 2.693 | 13 |
| 74 | K 49 | 0.0135 0.0148 0.0000 | 0.42 | 2.161 | 13 |
| 75 | K 49 | 0.0029 0.0002 0.0198 | 0.46 | 2.114 | 13 |
| 76 | K 51 | 0.0118 −0.0162 −0.0000 | 0.54 | 2.592 | 13 |
| 77 | K 51 | 0.0135 0.0148 0.0000 | 0.87 | 4.286 | 13 |
| 78 | K 51 | 0.0029 0.0002 0.0198 | 0.75 | 3.541 | 13 |
| 79 | K 53 | 0.0118 −0.0162 −0.0000 | 0.53 | 2.694 | 13 |
| 80 | K 53 | 0.0135 0.0148 0.0000 | 0.45 | 2.145 | 13 |
| 81 | K 53 | 0.0029 0.0002 0.0198 | 0.37 | 2.042 | 13 |
| 82 | Se 55 | 0.0118 −0.0162 −0.0000 | 6.10 | 31.502 | 13 |
| 83 | Se 55 | 0.0135 0.0148 0.0000 | 6.62 | 32.359 | 13 |
| 84 | Se 55 | 0.0029 0.0002 0.0198 | 7.63 | 38.570 | 13 |
| 85 | Se 57 | 0.0118 −0.0162 −0.0000 | 6.74 | 33.897 | 13 |
| 86 | Se 57 | 0.0135 0.0148 0.0000 | 7.20 | 35.715 | 13 |
| 87 | Se 57 | 0.0029 0.0002 0.0198 | 7.45 | 36.687 | 13 |
| 88 | Se 59 | 0.0118 −0.0162 −0.0000 | 7.46 | 37.112 | 13 |
| 89 | Se 59 | 0.0135 0.0148 0.0000 | 6.59 | 33.453 | 13 |
| 90 | Se 59 | 0.0029 0.0002 0.0198 | 8.01 | 40.186 | 13 |
| 91 | Se 61 | 0.0118 −0.0162 −0.0000 | 6.34 | 30.371 | 13 |
| 92 | Se 61 | 0.0135 0.0148 0.0000 | 6.73 | 33.976 | 13 |
| 93 | Se 61 | 0.0029 0.0002 0.0198 | 8.45 | 41.976 | 13 |
| 94 | Se 63 | 0.0118 −0.0162 −0.0000 | 7.50 | 37.463 | 13 |
| 95 | Se 63 | 0.0135 0.0148 0.0000 | 7.07 | 36.214 | 13 |
| 96 | Se 63 | 0.0029 0.0002 0.0198 | 7.59 | 38.133 | 13 |
| 97 | Se 65 | 0.0118 −0.0162 −0.0000 | 7.19 | 35.721 | 13 |
| 98 | Se 65 | 0.0135 0.0148 0.0000 | 7.75 | 38.375 | 14 |
| 99 | Se 65 | 0.0029 0.0002 0.0198 | 7.93 | 39.387 | 13 |
| 100 | Ag 67 | 0.0118 −0.0162 −0.0000 | 0.25 | 1.639 | 13 |
| 101 | Ag 67 | 0.0135 0.0148 0.0000 | 0.49 | 2.680 | 14 |
| 102 | Ag 67 | 0.0029 0.0002 0.0198 | 1.72 | 8.809 | 13 |
| 103 | Ag 69 | 0.0118 −0.0162 −0.0000 | 0.35 | 2.042 | 13 |
| 104 | Ag 69 | 0.0135 0.0148 0.0000 | 2.54 | 12.662 | 13 |
| 105 | Ag 69 | 0.0029 0.0002 0.0198 | 1.51 | 7.511 | 13 |
| 106 | Ag 71 | 0.0118 −0.0162 −0.0000 | 0.42 | 1.679 | 15 |
| 107 | Ag 71 | 0.0135 0.0148 0.0000 | 0.54 | 2.666 | 13 |
| 108 | Ag 71 | 0.0029 0.0002 0.0198 | 1.82 | 8.651 | 13 |
| 109 | O 1 | −0.0118 0.0162 0.0000 | 1.02 | 5.327 | 13 |
| 110 | O 1 | −0.0135 −0.0148 −0.0000 | 4.00 | 19.237 | 13 |
| 111 | O 1 | −0.0029 −0.0002 −0.0198 | 2.07 | 10.985 | 13 |
| 112 | O 3 | −0.0118 0.0162 0.0000 | 3.21 | 15.975 | 13 |
| 113 | O 3 | −0.0135 −0.0148 −0.0000 | 2.69 | 13.690 | 13 |
| 114 | O 3 | −0.0029 −0.0002 −0.0198 | 1.67 | 8.850 | 13 |
| 115 | O 5 | −0.0118 0.0162 0.0000 | 0.71 | 4.756 | 13 |
| 116 | O 5 | −0.0135 −0.0148 −0.0000 | 1.38 | 6.818 | 13 |
| 117 | O 5 | −0.0029 −0.0002 −0.0198 | 6.38 | 30.985 | 13 |
| 118 | O 7 | −0.0118 0.0162 0.0000 | 5.09 | 25.461 | 13 |
| 119 | O 7 | −0.0135 −0.0148 −0.0000 | 1.35 | 6.752 | 13 |
| 120 | O 7 | −0.0029 −0.0002 −0.0198 | 1.14 | 5.566 | 13 |
| 121 | O 9 | −0.0118 0.0162 0.0000 | 0.84 | 4.298 | 13 |
| 122 | O 9 | −0.0135 −0.0148 −0.0000 | 4.85 | 23.981 | 13 |
| 123 | O 9 | −0.0029 −0.0002 −0.0198 | 1.48 | 7.407 | 13 |
| 124 | O 11 | −0.0118 0.0162 0.0000 | 0.62 | 3.273 | 13 |
| 125 | O 11 | −0.0135 −0.0148 −0.0000 | 1.69 | 8.542 | 13 |
| 126 | O 11 | −0.0029 −0.0002 −0.0198 | 5.59 | 27.659 | 13 |
| 127 | O 13 | −0.0118 0.0162 0.0000 | 0.67 | 3.192 | 13 |
| 128 | O 13 | −0.0135 −0.0148 −0.0000 | 1.74 | 8.508 | 13 |
| 129 | O 13 | −0.0029 −0.0002 −0.0198 | 6.16 | 30.864 | 14 |
| 130 | O 15 | −0.0118 0.0162 0.0000 | 5.71 | 28.365 | 13 |
| 131 | O 15 | −0.0135 −0.0148 −0.0000 | 1.34 | 6.910 | 13 |
| 132 | O 15 | −0.0029 −0.0002 −0.0198 | 1.11 | 5.688 | 13 |
| 133 | O 17 | −0.0118 0.0162 0.0000 | 0.85 | 4.304 | 13 |
| 134 | O 17 | −0.0135 −0.0148 −0.0000 | 4.28 | 21.934 | 13 |
| 135 | O 17 | −0.0029 −0.0002 −0.0198 | 1.52 | 7.617 | 13 |
| 136 | O 19 | −0.0118 0.0162 0.0000 | 1.24 | 4.907 | 13 |
| 137 | O 19 | −0.0135 −0.0148 −0.0000 | 1.27 | 6.638 | 13 |
| 138 | O 19 | −0.0029 −0.0002 −0.0198 | 6.63 | 34.300 | 13 |
| 139 | O 21 | −0.0118 0.0162 0.0000 | 1.16 | 5.395 | 13 |
| 140 | O 21 | −0.0135 −0.0148 −0.0000 | 4.13 | 20.970 | 14 |
| 141 | O 21 | −0.0029 −0.0002 −0.0198 | 2.41 | 11.244 | 13 |
| 142 | O 23 | −0.0118 0.0162 0.0000 | 3.06 | 15.358 | 15 |
| 143 | O 23 | −0.0135 −0.0148 −0.0000 | 2.83 | 13.758 | 13 |
| 144 | O 23 | −0.0029 −0.0002 −0.0198 | 1.87 | 8.918 | 13 |
| 145 | O 25 | −0.0118 0.0162 0.0000 | 0.86 | 4.471 | 13 |
| 146 | O 25 | −0.0135 −0.0148 −0.0000 | 4.26 | 22.017 | 13 |
| 147 | O 25 | −0.0029 −0.0002 −0.0198 | 1.75 | 8.458 | 13 |
| 148 | O 27 | −0.0118 0.0162 0.0000 | 4.05 | 19.741 | 13 |
| 149 | O 27 | −0.0135 −0.0148 −0.0000 | 1.34 | 6.738 | 13 |
| 150 | O 27 | −0.0029 −0.0002 −0.0198 | 2.98 | 15.129 | 13 |
| 151 | O 29 | −0.0118 0.0162 0.0000 | 1.76 | 9.137 | 13 |
| 152 | O 29 | −0.0135 −0.0148 −0.0000 | 1.59 | 7.834 | 13 |
| 153 | O 29 | −0.0029 −0.0002 −0.0198 | 4.47 | 22.535 | 13 |
| 154 | O 31 | −0.0118 0.0162 0.0000 | 1.91 | 9.110 | 13 |
| 155 | O 31 | −0.0135 −0.0148 −0.0000 | 1.52 | 7.743 | 13 |
| 156 | O 31 | −0.0029 −0.0002 −0.0198 | 4.85 | 24.302 | 14 |
| 157 | O 33 | −0.0118 0.0162 0.0000 | 0.88 | 4.394 | 13 |
| 158 | O 33 | −0.0135 −0.0148 −0.0000 | 4.81 | 23.710 | 14 |
| 159 | O 33 | −0.0029 −0.0002 −0.0198 | 1.67 | 8.462 | 13 |
| 160 | O 35 | −0.0118 0.0162 0.0000 | 3.62 | 18.614 | 13 |
| 161 | O 35 | −0.0135 −0.0148 −0.0000 | 1.44 | 6.932 | 13 |
| 162 | O 35 | −0.0029 −0.0002 −0.0198 | 3.00 | 14.572 | 14 |
| 163 | K 37 | −0.0118 0.0162 0.0000 | 0.58 | 2.852 | 13 |
| 164 | K 37 | −0.0135 −0.0148 −0.0000 | 0.73 | 3.612 | 14 |
| 165 | K 37 | −0.0029 −0.0002 −0.0198 | 0.71 | 3.568 | 13 |
| 166 | K 39 | −0.0118 0.0162 0.0000 | 0.30 | 1.589 | 13 |
| 167 | K 39 | −0.0135 −0.0148 −0.0000 | 0.59 | 2.932 | 13 |
| 168 | K 39 | −0.0029 −0.0002 −0.0198 | 0.55 | 2.538 | 13 |
| 169 | K 41 | −0.0118 0.0162 0.0000 | 0.55 | 2.586 | 13 |
| 170 | K 41 | −0.0135 −0.0148 −0.0000 | 0.88 | 4.288 | 13 |
| 171 | K 41 | −0.0029 −0.0002 −0.0198 | 0.73 | 3.503 | 14 |
| 172 | K 43 | −0.0118 0.0162 0.0000 | 0.76 | 3.775 | 13 |
| 173 | K 43 | −0.0135 −0.0148 −0.0000 | 0.50 | 2.570 | 13 |
| 174 | K 43 | −0.0029 −0.0002 −0.0198 | 0.66 | 3.290 | 14 |
| 175 | K 45 | −0.0118 0.0162 0.0000 | 0.34 | 1.588 | 13 |
| 176 | K 45 | −0.0135 −0.0148 −0.0000 | 0.56 | 2.883 | 13 |
| 177 | K 45 | −0.0029 −0.0002 −0.0198 | 0.46 | 2.425 | 13 |
| 178 | K 47 | −0.0118 0.0162 0.0000 | 0.59 | 2.903 | 13 |
| 179 | K 47 | −0.0135 −0.0148 −0.0000 | 0.70 | 3.574 | 13 |
| 180 | K 47 | −0.0029 −0.0002 −0.0198 | 0.68 | 3.495 | 13 |
| 181 | K 49 | −0.0118 0.0162 0.0000 | 0.54 | 2.690 | 13 |
| 182 | K 49 | −0.0135 −0.0148 −0.0000 | 0.45 | 2.158 | 13 |
| 183 | K 49 | −0.0029 −0.0002 −0.0198 | 0.37 | 2.052 | 13 |
| 184 | K 51 | −0.0118 0.0162 0.0000 | 0.48 | 2.511 | 13 |
| 185 | K 51 | −0.0135 −0.0148 −0.0000 | 0.85 | 4.300 | 14 |
| 186 | K 51 | −0.0029 −0.0002 −0.0198 | 0.65 | 3.428 | 13 |
| 187 | K 53 | −0.0118 0.0162 0.0000 | 0.54 | 2.690 | 13 |
| 188 | K 53 | −0.0135 −0.0148 −0.0000 | 0.41 | 2.164 | 13 |
| 189 | K 53 | −0.0029 −0.0002 −0.0198 | 0.46 | 2.108 | 13 |
| 190 | Se 55 | −0.0118 0.0162 0.0000 | 6.27 | 30.369 | 13 |
| 191 | Se 55 | −0.0135 −0.0148 −0.0000 | 6.65 | 33.981 | 13 |
| 192 | Se 55 | −0.0029 −0.0002 −0.0198 | 8.47 | 42.013 | 15 |
| 193 | Se 57 | −0.0118 0.0162 0.0000 | 7.44 | 37.096 | 13 |
| 194 | Se 57 | −0.0135 −0.0148 −0.0000 | 6.64 | 33.491 | 13 |
| 195 | Se 57 | −0.0029 −0.0002 −0.0198 | 7.90 | 40.146 | 13 |
| 196 | Se 59 | −0.0118 0.0162 0.0000 | 6.73 | 33.895 | 13 |
| 197 | Se 59 | −0.0135 −0.0148 −0.0000 | 7.24 | 35.712 | 13 |
| 198 | Se 59 | −0.0029 −0.0002 −0.0198 | 7.36 | 36.724 | 13 |
| 199 | Se 61 | −0.0118 0.0162 0.0000 | 6.03 | 31.505 | 13 |
| 200 | Se 61 | −0.0135 −0.0148 −0.0000 | 6.52 | 32.340 | 13 |
| 201 | Se 61 | −0.0029 −0.0002 −0.0198 | 7.65 | 38.538 | 13 |
| 202 | Se 63 | −0.0118 0.0162 0.0000 | 7.14 | 35.736 | 13 |
| 203 | Se 63 | −0.0135 −0.0148 −0.0000 | 7.85 | 38.402 | 13 |
| 204 | Se 63 | −0.0029 −0.0002 −0.0198 | 7.91 | 39.405 | 13 |
| 205 | Se 65 | −0.0118 0.0162 0.0000 | 7.44 | 37.452 | 14 |
| 206 | Se 65 | −0.0135 −0.0148 −0.0000 | 7.17 | 36.210 | 13 |
| 207 | Se 65 | −0.0029 −0.0002 −0.0198 | 7.56 | 38.095 | 14 |
| 208 | Ag 67 | −0.0118 0.0162 0.0000 | 0.40 | 1.602 | 14 |
| 209 | Ag 67 | −0.0135 −0.0148 −0.0000 | 0.58 | 2.558 | 13 |
| 210 | Ag 67 | −0.0029 −0.0002 −0.0198 | 1.78 | 8.678 | 13 |
| 211 | Ag 69 | −0.0118 0.0162 0.0000 | 0.48 | 2.098 | 14 |
| 212 | Ag 69 | −0.0135 −0.0148 −0.0000 | 2.50 | 12.522 | 13 |
| 213 | Ag 69 | −0.0029 −0.0002 −0.0198 | 1.52 | 7.659 | 13 |
| 214 | Ag 71 | −0.0118 0.0162 0.0000 | 0.25 | 1.630 | 14 |
| 215 | Ag 71 | −0.0135 −0.0148 −0.0000 | 0.52 | 2.565 | 13 |
| 216 | Ag 71 | −0.0029 −0.0002 −0.0198 | 1.67 | 8.783 | 13 |

## The run that the report quotes

```
DAV:   9    -0.735979963969E+03    0.32596E-03   -0.53232E-03  4480   0.236E-01    0.125E-01
DAV:  10    -0.735979992429E+03   -0.28460E-04   -0.27161E-03  4528   0.142E-01    0.741E-02
DAV:  11    -0.735979907102E+03    0.85327E-04   -0.40651E-04  4312   0.101E-01    0.401E-02
DAV:  12    -0.735979917492E+03   -0.10390E-04   -0.21933E-04  4184   0.420E-02    0.251E-02
DAV:  13    -0.735979915338E+03    0.21542E-05   -0.37128E-05  3896   0.289E-02    0.150E-02
DAV:  14    -0.735979911278E+03    0.40600E-05   -0.99043E-06  3032   0.132E-02    0.587E-03
DAV:  15    -0.735979912021E+03   -0.74280E-06   -0.37731E-06  2240   0.886E-03
   1 F= -.73597991E+03 E0= -.73597991E+03  d E =-.484667E-23
```

```
  FREE ENERGIE OF THE ION-ELECTRON SYSTEM (eV)
  ---------------------------------------------------
  free  energy   TOTEN  =      -735.97991202 eV

  energy  without entropy=     -735.97991202  energy(sigma->0) =     -735.97991202
 POSITION                                       TOTAL-FORCE (eV/Angst)
 -----------------------------------------------------------------------------------
      5.33484      3.73847      4.46237         0.052199      0.122239     -0.135301
      4.68200     -3.31164      4.45277         0.004247      0.005474     -0.010190
      7.16353     -2.36450      3.94297        -0.002697     -0.003382     -0.009564
      7.81636      4.68561      3.95257        -0.114956      0.028763     -0.081337
      6.01526      4.49192      2.04314        -0.037648     -0.217909     -0.580319
      5.36242     -2.55818      2.03355        -0.008268      0.006721     -0.002893
      2.14662      1.71413      2.53346        -0.002639      0.004186     -0.002541
      7.93006      1.71875      2.53064        -0.002280      0.002225     -0.002395
      4.56640      1.05811      1.68529         0.006296      0.008209     -0.007201
     10.34984      1.06273      1.68248         0.004867     -0.000790     -0.006178
      8.23010     -0.01393      0.51225        -0.001545     -0.001723     -0.004579
      2.44666     -0.01854      0.51506        -0.007790     -0.002049     -0.007267
      8.48446     -2.09563      9.66022         0.003517      0.001085      0.009963
      9.13729      4.95448      9.66981         0.004953      0.001059      0.011144
      8.78506     -3.82180      7.63691         0.000780     -0.004836      0.001142
      9.43789      3.22831      7.64651         0.005140     -0.006836     -0.000408
      7.01826      3.87833      8.49853        -0.004641     -0.004115      0.006856
      6.36542     -3.17177      8.48893        -0.009014     -0.005011      0.004192
      5.56537      0.44924      8.13987         0.007204     -0.010893     -0.002681
     11.34881      0.45386      8.13706         0.006701     -0.008689     -0.002772
      6.25374      1.19325      5.72003         0.003025     -0.007506      0.008865
      5.60091     -5.85686      5.71044         0.002587      0.000592      0.006266
      3.76637      0.26049      6.22818         0.003508      0.003066      0.005034
      9.54981      0.26510      6.22537         0.001304      0.005490      0.004282
      9.45781     -2.88854     14.34868        -0.007755     -0.005216      0.007040
     10.11064      4.16156     14.35827        -0.015358     -0.006684      0.011395
      6.95909      4.32799     14.37411         0.010712     -0.006473      0.007329
      6.30626     -2.72211     14.36451         0.003688     -0.005682     -0.000543
      5.65777      3.99606     12.08405        -0.000614      0.004741      0.001272
      5.00494     -3.05404     12.07445        -0.002221      0.003886      0.000041
      7.49721     -5.92508     13.42200         0.001146     -0.003554      0.009594
      8.15004      1.12503     13.43160         0.001938     -0.000910      0.007971
      3.69712      0.95855     11.15707         0.003982      0.003412      0.001330
      9.48056      0.96316     11.15425         0.004519      0.003714      0.000920
      6.84843      0.79273     11.14151        -0.002267      0.006337      0.006111
     12.63187      0.79734     11.13869        -0.002024      0.006304      0.006428
      7.92203     -0.78666     15.32154        -0.000577     -0.000337      0.000597
      8.57486      6.26344     15.33114         0.003175      0.009066     -0.015636
      8.46686     -3.07672      1.58097        -0.015862     -0.004899      0.002734
      2.68342     -3.08134      1.58378         0.011208     -0.000674      0.005342
      5.65561     -4.65860      0.29703         0.001854      0.000830      0.001992
      6.30844      2.39151      0.30663         0.002391     -0.010397     -0.006482
      8.03148     -4.57416      5.07890         0.002543      0.000355      0.002077
      8.68431      2.47595      5.08850        -0.005249      0.005179      0.001034
      2.46130      0.97010      8.58976         0.000469     -0.001491     -0.003954
      8.24474      0.97471      8.58694         0.000249     -0.000886     -0.003975
     11.01649     -1.13696     10.18210        -0.000176     -0.000933     -0.004369
      5.23305     -1.14157     10.18492        -0.000385     -0.000791     -0.003812
      7.79875     -3.45612     12.06682         0.000534      0.000718     -0.004569
      8.45159      3.59399     12.07641         0.000787      0.000387     -0.005707
      5.27270      2.54793      9.87691        -0.001082      0.000644     -0.005940
     11.05614      2.55255      9.87409        -0.001570      0.000343     -0.005055
      5.35581      1.52650     13.43985        -0.000746     -0.001253      0.001090
     11.13925      1.53112     13.43703        -0.000680     -0.000561      0.000474
      6.14608      5.00460      3.61063         0.111158      0.071716      0.841965
      5.49612     -2.04527      3.62082         0.000445     -0.007898      0.018157
      3.03966      0.34854      2.05028         0.002629     -0.008633      0.010222
      8.82310      0.35315      2.04747        -0.006280     -0.000490      0.002445
      7.89076     -2.45876      8.12456         0.002695      0.008657     -0.010864
      8.54359      4.59135      8.13416        -0.003833      0.010184     -0.010688
     11.21494     -0.06229      6.55077        -0.007295     -0.003099     -0.015129
      5.43150     -0.06691      6.55359        -0.008924      0.008448     -0.010145
     10.73972     -2.14686     13.51909         0.002089      0.010697     -0.005426
      4.95628     -2.15147     13.52190         0.012860      0.011392     -0.003351
      2.41494      0.21739     11.98701        -0.005617     -0.006687     -0.011258
      8.19838      0.22200     11.98419        -0.005780     -0.006314     -0.009399
      5.75626      1.41695      3.53822         0.002294      0.002940      0.012571
      5.10343     -5.63316      3.52863         0.006979     -0.000846      0.008551
      8.35340     -1.04578      5.08314         0.007091     -0.005160      0.001271
      2.56996     -1.05039      5.08596        -0.012306     -0.007883     -0.008552
      5.82989      3.51696      6.64512        -0.001849      0.010043     -0.023588
      5.17706     -3.53314      6.63552        -0.003832      0.002391     -0.003629
 -----------------------------------------------------------------------------------
    total drift:                                0.006831     -0.000394     -0.007011
```

## Frequencies at the wave vectors that the supercell holds, in THz

(0.500, 0.500, 0.000): 0.96 1.04 1.11 1.25 1.40 1.45 1.58 1.61 1.71 1.85 1.96 1.98 2.00 2.09 2.17 2.27 2.29 2.35 2.41 2.52 2.57 2.69 2.72 2.74 2.78 2.83 2.87 2.99 3.01 3.12 3.22 3.24 3.36 3.36 3.44 3.68 3.68 3.71 3.81 3.86 3.96 4.02 4.04 4.07 4.16 4.28 4.31 4.38 4.42 4.42 4.45 4.48 4.74 4.84 4.92 4.98 5.03 5.32 5.35 5.43 5.50 5.70 5.72 5.72 5.95 5.96 6.48 6.63 6.79 6.96 7.79 8.20 9.82 9.84 10.69 10.70 10.88 10.92 11.00 11.16 11.75 11.75 12.38 12.70 12.91 13.00 13.23 13.26 13.72 14.71 20.65 21.49 21.99 22.04 22.14 22.48 22.63 22.76 23.06 23.11 23.85 24.08 24.30 24.38 24.69 24.89 25.18 25.31

Further known sources of error: the phonons' missing dipole–dipole term.
